# Searches of neighbouring compositions: Cs2SrRhCl7

DFT here is VASP in r²SCAN+rVV10. “The potential” is a learned interatomic potential.

Cs4SrRh2Cl12, as DFT relaxed it:
C2/m; a 23.493, b 7.118, c 13.079, α 90.0, β 93.4, γ 90.0
Cs 4i 0.803 0.500 0.412
Cs 4i 0.556 0.000 0.170
Cs 4i 0.590 0.500 0.413
Cs 4i 0.809 0.000 0.925
Sr 4i 0.909 0.000 0.230
Rh 2d 0.000 0.500 0.500
Rh 4i 0.751 0.000 0.240
Rh 2a 0.000 0.000 0.000
Cl 4i 0.540 0.500 0.169
Cl 8j 0.693 0.232 0.306
Cl 4i 0.687 0.500 0.608
Cl 4i 0.586 0.000 0.420
Cl 8j 0.963 0.731 0.383
Cl 8j 0.810 0.764 0.175
Cl 4i 0.695 0.000 0.087
Cl 8j 0.564 0.268 0.949
Cs has 8 to 12 Cl at 3.30–3.95 Å; Sr has 8 Cl at 2.91–3.22 Å; Rh has 6 Cl at 2.32–2.39 Å.

The relaxation of Cs4SrRh2Cl12 on the coarser k-mesh, printed by the script:
step   energy/eV  volume/Å³  force/(eV/Å)  pressure/GPa  cycles
   1  -550.26747   1074.608          0.15         0.744      11
   2  -550.28561   1096.243        0.1463          0.28      13
   3  -550.30737   1091.662        0.0104         0.051      14

VASP's OSZICAR for Cs4SrRh2Cl12, on the final 4×2×2 k-mesh:
       N       E                     dE             d eps       ncg     rms          rms(c)
DAV:   1    -0.550384412568E+03   -0.55038E+03   -0.98849E+00  4950   0.983E+00    0.131E+01
DAV:   2    -0.550352703773E+03    0.31709E-01   -0.61391E-01  6790   0.458E+00    0.704E+00
DAV:   3    -0.550368574146E+03   -0.15870E-01   -0.25410E-01  6450   0.310E+00    0.211E+00
DAV:   4    -0.550342906682E+03    0.25667E-01   -0.62158E-02  6510   0.187E+00    0.444E-01
DAV:   5    -0.550344711040E+03   -0.18044E-02   -0.17475E-02  5950   0.300E-01    0.463E-01
DAV:   6    -0.550344643966E+03    0.67074E-04   -0.12284E-03  6760   0.116E-01    0.398E-01
DAV:   7    -0.550344619273E+03    0.24693E-04   -0.13746E-04  5870   0.470E-02    0.201E-01
DAV:   8    -0.550344614759E+03    0.45140E-05   -0.15362E-04  5940   0.456E-02    0.593E-02
DAV:   9    -0.550344614369E+03    0.38925E-06   -0.23010E-05  3750   0.169E-02
   1 F= -.55034461E+03 E0= -.55034461E+03  d E =-.869555E-11

Cs3Sr2RhCl10, as DFT relaxed it:
C2/m; a 16.664, b 7.336, c 8.588, α 90.0, β 109.7, γ 90.0
Cs 2a 0.000 0.000 0.000
Cs 4i 0.159 0.000 0.511
Sr 4i 0.317 0.000 0.114
Rh 2d 0.000 0.500 0.500
Cl 8j 0.033 0.729 0.704
Cl 8j 0.309 0.750 0.849
Cl 4i 0.143 0.500 0.514
Cs has 8 or 11 Cl at 3.39–3.79 Å; Sr has 7 Cl at 2.88–3.03 Å; Rh has 6 Cl at 2.34–2.36 Å.

The relaxation of Cs3Sr2RhCl10 on the coarser k-mesh, printed by the script:
step   energy/eV  volume/Å³  force/(eV/Å)  pressure/GPa  cycles
   1   -233.7595    488.526        0.1408         0.555      10
   2  -233.76233    498.358        0.1371         0.145      14
   3  -233.77057    494.339         0.004         0.056      17

VASP's OSZICAR for Cs3Sr2RhCl10, on the final 4×3×3 k-mesh:
       N       E                     dE             d eps       ncg     rms          rms(c)
DAV:   1    -0.233785950562E+03   -0.23379E+03   -0.34975E+00  3600   0.931E+00    0.143E+01
DAV:   2    -0.233775641565E+03    0.10309E-01   -0.29053E-01  5176   0.348E+00    0.833E+00
DAV:   3    -0.233789152748E+03   -0.13511E-01   -0.14294E-01  4872   0.308E+00    0.105E+00
DAV:   4    -0.233770377027E+03    0.18776E-01   -0.50095E-02  4576   0.189E+00    0.335E-01
DAV:   5    -0.233771027410E+03   -0.65038E-03   -0.92564E-03  4488   0.329E-01    0.345E-01
DAV:   6    -0.233770995048E+03    0.32362E-04   -0.78565E-04  5264   0.139E-01    0.258E-01
DAV:   7    -0.233770997033E+03   -0.19853E-05   -0.92857E-05  5080   0.493E-02    0.681E-02
DAV:   8    -0.233771001461E+03   -0.44273E-05   -0.29387E-05  3984   0.236E-02
   1 F= -.23377100E+03 E0= -.23377100E+03  d E =-.360548E-20

Cs3SrRhCl8, as DFT relaxed it:
C2/m; a 13.333, b 14.183, c 8.895, α 90.0, β 102.1, γ 90.0
Cs 8j 0.544 0.253 0.285
Cs 4i 0.717 0.000 0.664
Sr 4i 0.220 0.000 0.806
Rh 2b 0.500 0.000 0.000
Rh 2a 0.000 0.000 0.000
Cl 8j 0.622 0.883 0.982
Cl 8j 0.802 0.845 0.396
Cl 8j 0.126 0.883 0.019
Cl 4i 0.445 0.000 0.728
Cl 4i 0.985 0.000 0.731
Cs has 9 Cl at 3.36–3.80 Å; Sr has 8 Cl at 2.82–3.21 Å; Rh has 6 Cl at 2.35–2.38 Å.

The relaxation of Cs3SrRhCl8 on the coarser k-mesh, printed by the script:
step   energy/eV  volume/Å³  force/(eV/Å)  pressure/GPa  cycles
   1  -387.79993    813.493          0.17         0.586       9
   2  -387.79721    829.864        0.2016         0.305      12
   3  -387.82111    824.129        0.0516        -0.007      13
   4  -387.82209    822.415        0.0108         0.051      13

VASP's OSZICAR for Cs3SrRhCl8, on the final 3×3×3 k-mesh:
       N       E                     dE             d eps       ncg     rms          rms(c)
DAV:   1    -0.387818287890E+03   -0.38782E+03   -0.56272E+00  3045   0.842E+00    0.128E+01
DAV:   2    -0.387825615637E+03   -0.73277E-02   -0.35161E-01  5160   0.266E+00    0.739E+00
DAV:   3    -0.387834956174E+03   -0.93405E-02   -0.10892E-01  4485   0.199E+00    0.937E-01
DAV:   4    -0.387823008492E+03    0.11948E-01   -0.43378E-02  4395   0.138E+00    0.341E-01
DAV:   5    -0.387823413640E+03   -0.40515E-03   -0.59002E-03  4380   0.251E-01    0.266E-01
DAV:   6    -0.387823411181E+03    0.24585E-05   -0.54550E-04  4830   0.801E-02    0.196E-01
DAV:   7    -0.387823423577E+03   -0.12396E-04   -0.48041E-05  4245   0.316E-02    0.549E-02
DAV:   8    -0.387823443186E+03   -0.19609E-04   -0.48817E-05  3615   0.238E-02    0.146E-02
DAV:   9    -0.387823444414E+03   -0.12277E-05   -0.92397E-06  2775   0.127E-02
   1 F= -.38782344E+03 E0= -.38782344E+03  d E =-.824160E-68

Cs3Sr2Rh2Cl13, as DFT relaxed it:
P1; a 6.961, b 11.843, c 14.416, α 104.8, β 90.4, γ 91.2
Cs 0.232 0.115 0.942
Cs 0.722 0.811 0.535
Cs 0.729 0.094 0.367
Cs 0.742 0.197 0.751
Cs 0.234 0.317 0.551
Cs 0.245 0.591 0.356
Sr 0.195 0.880 0.158
Sr 0.843 0.589 0.949
Sr 0.203 0.728 0.740
Sr 0.714 0.355 0.168
Rh 0.760 0.708 0.208
Rh 0.235 0.004 0.650
Rh 0.246 0.216 0.235
Rh 0.753 0.529 0.689
Cl 0.227 0.085 0.332
Cl 0.850 0.340 0.980
Cl 0.492 0.810 0.282
Cl 0.995 0.947 0.746
Cl 0.965 0.835 0.317
Cl 0.226 0.811 0.554
Cl 0.557 0.574 0.099
Cl 0.001 0.057 0.554
Cl 0.772 0.826 0.099
Cl 0.245 0.198 0.744
Cl 0.471 0.056 0.554
Cl 0.041 0.616 0.137
Cl 0.465 0.941 0.749
Cl 0.745 0.584 0.312
Cl 0.204 0.772 0.952
Cl 0.002 0.330 0.322
Cl 0.548 0.477 0.802
Cl 0.483 0.328 0.336
Cl 0.732 0.344 0.582
Cl 0.997 0.104 0.139
Cl 0.487 0.585 0.612
Cl 0.281 0.348 0.139
Cl 0.774 0.717 0.797
Cl 0.963 0.583 0.581
Cl 0.485 0.098 0.145
Cl 0.030 0.482 0.768
Cs has 7 to 11 Cl at 3.24–3.97 Å; Sr has 7 or 8 Cl at 2.83–3.35 Å; Rh has 6 Cl at 2.33–2.39 Å.

The relaxation of Cs3Sr2Rh2Cl13 on the coarser k-mesh, printed by the script:
step   energy/eV  volume/Å³  force/(eV/Å)  pressure/GPa  cycles
   1  -555.33003   1133.861        0.1771         0.739      13
   2  -555.33882   1156.687        0.1721         0.335      13
   3  -555.36944   1148.904        0.0234         0.058      11

VASP's OSZICAR for Cs3Sr2Rh2Cl13, on the final 4×2×2 k-mesh:
       N       E                     dE             d eps       ncg     rms          rms(c)
DAV:   1    -0.555400676307E+03   -0.55540E+03   -0.98981E+00  6170   0.978E+00    0.164E+01
DAV:   2    -0.555404259174E+03   -0.35829E-02   -0.69569E-01  8700   0.405E+00    0.891E+00
DAV:   3    -0.555410942917E+03   -0.66837E-02   -0.21794E-01  8030   0.254E+00    0.171E+00
DAV:   4    -0.555395510152E+03    0.15433E-01   -0.70752E-02  7700   0.174E+00    0.479E-01
DAV:   5    -0.555395738243E+03   -0.22809E-03   -0.13295E-02  7910   0.362E-01    0.469E-01
DAV:   6    -0.555395581077E+03    0.15717E-03   -0.15371E-03  8000   0.102E-01    0.391E-01
DAV:   7    -0.555395411206E+03    0.16987E-03   -0.21611E-04  7530   0.653E-02    0.193E-01
DAV:   8    -0.555395344632E+03    0.66575E-04   -0.38826E-04  7440   0.646E-02    0.586E-02
DAV:   9    -0.555395350356E+03   -0.57244E-05   -0.15469E-04  6290   0.287E-02    0.512E-02
DAV:  10    -0.555395346198E+03    0.41585E-05   -0.56932E-06  4010   0.113E-02
   1 F= -.55539535E+03 E0= -.55539535E+03  d E =-.467820E-22

Cs3RhCl6, as DFT relaxed it:
P21/c; a 13.408, b 7.825, c 12.412, α 90.0, β 106.7, γ 90.0
Cs 4e 0.604 0.515 0.369
Cs 4e 0.808 0.434 0.762
Cs 4e 0.823 0.942 0.612
Rh 2d 0.500 0.500 0.000
Rh 2a 0.000 0.500 0.500
Cl 4e 0.407 0.229 0.390
Cl 4e 0.391 0.705 0.885
Cl 4e 0.001 0.128 0.829
Cl 4e 0.858 0.175 0.005
Cl 4e 0.877 0.799 0.899
Cl 4e 0.609 0.990 0.380
Cs has 7 to 11 Cl at 3.30–4.11 Å; Rh has 6 Cl at 2.35–2.38 Å.

The relaxation of Cs3RhCl6 on the coarser k-mesh, printed by the script:
step   energy/eV  volume/Å³  force/(eV/Å)  pressure/GPa  cycles
   1  -616.97346   1292.125        0.0489        -0.569      10
   2  -617.04461   1266.448        0.0461         -0.21      10
   3  -617.06547   1247.131        0.0168         0.078      10

VASP's OSZICAR for Cs3RhCl6, on the final 3×2×2 k-mesh:
       N       E                     dE             d eps       ncg     rms          rms(c)
DAV:   1    -0.617083392668E+03   -0.61708E+03   -0.95670E+00  4425   0.906E+00    0.640E+00
DAV:   2    -0.617082167173E+03    0.12255E-02   -0.34949E-01  5760   0.319E+00    0.404E+00
DAV:   3    -0.617090818828E+03   -0.86517E-02   -0.12947E-01  5265   0.164E+00    0.134E+00
DAV:   4    -0.617081764874E+03    0.90540E-02   -0.31555E-02  5475   0.102E+00    0.430E-01
DAV:   5    -0.617082268627E+03   -0.50375E-03   -0.58634E-03  4920   0.181E-01    0.443E-01
DAV:   6    -0.617082369036E+03   -0.10041E-03   -0.55126E-04  5565   0.632E-02    0.305E-01
DAV:   7    -0.617082451978E+03   -0.82943E-04   -0.72460E-05  4140   0.280E-02    0.758E-02
DAV:   8    -0.617082431551E+03    0.20427E-04   -0.77527E-06  2880   0.129E-02    0.540E-02
DAV:   9    -0.617082425316E+03    0.62347E-05   -0.58881E-06  2460   0.113E-02
   1 F= -.61708243E+03 E0= -.61708243E+03  d E =-.434245E-18

The lowest states of the two searches for Cs3Sr2Rh2Cl13, in the potential:
group  atoms  Å³/atom  meV/atom
P1        40    28.35       0.0
P1        40    28.48       0.9
P1        20    28.25       2.9
P1        20    28.28       3.1
P1        40    28.22       3.3
P1        40    28.20       3.4
P1        20    28.19       3.6
P1        20    28.11       4.1
P1        40    28.14       4.3
P1        40    28.39       4.9
Pc        40    28.25       5.3
P1        40    28.31       6.6

The lowest of them:
P1; a 6.925, b 11.799, c 14.362, α 104.9, β 90.4, γ 91.1
Cs 0.228 0.115 0.942
Cs 0.723 0.811 0.535
Cs 0.727 0.095 0.367
Cs 0.741 0.197 0.751
Cs 0.235 0.317 0.552
Cs 0.244 0.592 0.355
Sr 0.195 0.881 0.158
Sr 0.845 0.588 0.949
Sr 0.203 0.728 0.740
Sr 0.714 0.356 0.168
Rh 0.760 0.708 0.208
Rh 0.234 0.004 0.651
Rh 0.244 0.216 0.235
Rh 0.755 0.529 0.689
Cl 0.225 0.087 0.333
Cl 0.853 0.340 0.980
Cl 0.491 0.810 0.281
Cl 0.994 0.948 0.746
Cl 0.964 0.836 0.317
Cl 0.227 0.811 0.554
Cl 0.559 0.573 0.099
Cl 0.000 0.057 0.554
Cl 0.773 0.824 0.098
Cl 0.243 0.198 0.745
Cl 0.471 0.056 0.554
Cl 0.041 0.617 0.138
Cl 0.464 0.942 0.750
Cl 0.744 0.585 0.313
Cl 0.203 0.771 0.952
Cl 0.001 0.331 0.321
Cl 0.551 0.476 0.802
Cl 0.482 0.328 0.336
Cl 0.734 0.343 0.582
Cl 0.995 0.104 0.140
Cl 0.488 0.585 0.612
Cl 0.283 0.347 0.138
Cl 0.776 0.716 0.797
Cl 0.964 0.583 0.581
Cl 0.482 0.096 0.145
Cl 0.032 0.482 0.767
Cs has 7 to 11 Cl at 3.23–3.98 Å; Sr has 7 or 8 Cl at 2.83–3.38 Å; Rh has 6 Cl at 2.32–2.37 Å.

The lowest states of the two searches for Cs3SrRh2Cl11, in the potential:
group  atoms  Å³/atom  meV/atom
Pmn21     34    28.80       0.0
Pmn21     34    28.79       0.0
P21/m     34    28.82       1.1
Cm        51    28.92       1.9
Cm        51    28.93       2.0
Cm        51    28.68       4.6
Cm        17    29.19       5.4
Cm        17    29.17       5.4
P1        34    28.32       6.1
P1        34    28.56       9.9
P1        34    28.55       9.9
P1        51    29.14      12.0

The lowest of them:
Pmn21; a 7.185, b 20.078, c 6.786, α 90.0, β 90.0, γ 90.0
Cs 2a 0.500 0.754 0.408
Cs 2a 0.500 0.507 0.433
Cs 2a 0.000 0.033 0.219
Sr 2a 0.500 0.284 0.432
Rh 2a 0.000 0.632 0.421
Rh 2a 0.500 0.145 0.068
Cl 4b 0.729 0.365 0.166
Cl 4b 0.768 0.628 0.178
Cl 2a 0.000 0.517 0.434
Cl 2a 0.000 0.750 0.376
Cl 4b 0.236 0.818 0.791
Cl 4b 0.272 0.110 0.851
Cl 2a 0.500 0.043 0.214
Cs has 10 or 12 Cl at 3.38–3.76 Å; Sr has 7 Cl at 2.84–3.09 Å; Rh has 6 Cl at 2.28–2.47 Å.

The lowest states of the two searches for Cs3Sr2RhCl10, in the potential:
group  atoms  Å³/atom  meV/atom
C2/m      16    30.53       0.0
C2/m      16    30.53       0.0
C2/m      16    31.20       4.3
C2/m      16    31.20       4.3
P1        32    29.34      10.7
P1        32    31.05      14.0
P1        32    31.05      14.0
P1        32    31.14      14.7
P21       32    28.94      17.7
P-1       64    30.62      18.9
Cm        16    31.62      20.5
P1        32    30.59      26.3

The lowest of them:
C2/m; a 16.577, b 7.305, c 8.565, α 90.0, β 109.6, γ 90.0
Cs 2a 0.000 0.000 0.000
Cs 4i 0.159 0.000 0.513
Sr 4i 0.317 0.000 0.114
Rh 2d 0.000 0.500 0.500
Cl 8j 0.033 0.729 0.704
Cl 8j 0.309 0.750 0.849
Cl 4i 0.143 0.500 0.516
Cs has 8 or 11 Cl at 3.37–3.79 Å; Sr has 7 Cl at 2.87–3.02 Å; Rh has 6 Cl at 2.33–2.35 Å.

The lowest states of the two searches for Cs3SrRhCl8, in the potential:
group  atoms  Å³/atom  meV/atom
C2/m      26    31.29       0.0
P21/m     26    30.59       0.1
Ama2      26    30.59       1.6
P21/m     26    31.41       1.9
Cm        26    30.12       2.0
Pm        39    30.64       2.1
C2/m      26    30.04       2.1
P1        39    30.67       3.2
P1        39    30.67       3.2
C2/m      26    29.66       4.1
C2/m      26    30.80       4.6
P1        13    30.79       6.6

The lowest of them:
C2/m; a 13.270, b 14.160, c 8.856, α 90.0, β 102.1, γ 90.0
Cs 8j 0.545 0.253 0.284
Cs 4i 0.717 0.000 0.665
Sr 4i 0.220 0.000 0.806
Rh 2b 0.500 0.000 0.000
Rh 2a 0.000 0.000 0.000
Cl 8j 0.622 0.883 0.982
Cl 8j 0.801 0.846 0.398
Cl 8j 0.126 0.883 0.018
Cl 4i 0.445 0.000 0.728
Cl 4i 0.985 0.000 0.731
Cs has 9 Cl at 3.34–3.83 Å; Sr has 8 Cl at 2.81–3.19 Å; Rh has 6 Cl at 2.34–2.36 Å.

The lowest states of the two searches for Cs4SrRh2Cl12, in the potential:
group  atoms  Å³/atom  meV/atom
C2/m      38    28.28       0.0
Cmmm      38    28.39       4.7
P1        38    29.31      11.5
P1        38    28.75      12.2
P1        38    29.27      14.2
P1        38    29.22      17.1
R-3m      19    29.84      21.8
P1        38    29.02      22.5
R-3m      19    28.71      24.3
P1        19    28.86      26.1
Pm        19    28.83      26.3
P1        19    29.31      29.2

The lowest of them:
C2/m; a 23.423, b 7.064, c 13.013, α 90.0, β 93.6, γ 90.0
Cs 4i 0.802 0.500 0.412
Cs 4i 0.557 0.000 0.170
Cs 4i 0.590 0.500 0.413
Cs 4i 0.809 0.000 0.925
Sr 4i 0.909 0.000 0.230
Rh 2d 0.000 0.500 0.500
Rh 4i 0.751 0.000 0.240
Rh 2a 0.000 0.000 0.000
Cl 4i 0.540 0.500 0.169
Cl 8j 0.693 0.233 0.306
Cl 4i 0.686 0.500 0.609
Cl 4i 0.586 0.000 0.421
Cl 8j 0.964 0.732 0.383
Cl 8j 0.810 0.764 0.175
Cl 4i 0.695 0.000 0.087
Cl 8j 0.564 0.267 0.949
Cs has 8 to 12 Cl at 3.30–3.91 Å; Sr has 8 Cl at 2.90–3.21 Å; Rh has 6 Cl at 2.31–2.38 Å.

The lowest states of the two searches for Cs2Sr2RhCl9, in the potential:
group  atoms  Å³/atom  meV/atom
C2        28    28.58       0.0
C2        28    28.59       0.0
P-1       28    28.55       2.1
P-1       28    28.55       2.1
R32       14    30.10       7.5
P21       28    28.82      10.5
P1        28    28.47      10.7
P1        28    29.20      11.1
P1        28    29.20      11.1
Cmc21     28    30.64      12.7
P-1       14    28.28      12.9
P21       56    28.91      13.7

The lowest of them:
P1; a 7.241, b 10.174, c 11.950, α 102.5, β 90.0, γ 110.8
Cs 0.944 0.880 0.323
Cs 0.614 0.211 0.206
Cs 0.410 0.803 0.798
Cs 0.071 0.134 0.681
Sr 0.198 0.385 0.004
Sr 0.282 0.609 0.386
Sr 0.681 0.406 0.619
Sr 0.820 0.628 0.000
Rh 0.513 0.007 0.502
Rh 0.008 0.007 0.002
Cl 0.099 0.188 0.174
Cl 0.180 0.880 0.071
Cl 0.367 0.164 0.459
Cl 0.710 0.879 0.071
Cl 0.446 0.879 0.310
Cl 0.816 0.169 0.463
Cl 0.869 0.521 0.437
Cl 0.838 0.134 0.933
Cl 0.021 0.542 0.163
Cl 0.575 0.136 0.694
Cl 0.654 0.845 0.541
Cl 0.306 0.133 0.933
Cl 0.211 0.851 0.545
Cl 0.918 0.826 0.830
Cl 0.526 0.539 0.176
Cl 0.486 0.472 0.841
Cl 0.355 0.493 0.568
Cl 0.994 0.475 0.828
Cs has 11 or 12 Cl at 3.35–3.78 Å; Sr has 7 Cl at 2.82–3.16 Å; Rh has 6 Cl at 2.33–2.35 Å.
